# Excerpts of the DFT runs: KH2Pb2AuO4

Calculated with VASP (r²SCAN+rVV10).

The nominal charges in KH2Pb2AuO4 are K +1, H +1, Pb +2, Au +1 and O -2.

VASP, the last line of OSZICAR for every state that had DFT:
polymorph F3, state F3-1, 40 atoms: 1 F= -.83896973E+03 E0= -.83896973E+03  d E =-.581757E-69
    E0 / atoms = -838.96973 / 40 = -20.97424 eV
polymorph F1, state F1-1, 40 atoms: 1 F= -.83890070E+03 E0= -.83890070E+03  d E =-.752799E-17
    E0 / atoms = -838.90070 / 40 = -20.97252 eV
polymorph F2, state F2-1, 20 atoms: 1 F= -.41944808E+03 E0= -.41944808E+03  d E =-.278246E-45
    E0 / atoms = -419.44808 / 20 = -20.97240 eV
polymorph S14, state S14, 40 atoms: 1 F= -.83888795E+03 E0= -.83888795E+03  d E =-.174089E-17
    E0 / atoms = -838.88795 / 40 = -20.97220 eV
polymorph S15, state S15, 40 atoms: 1 F= -.83888266E+03 E0= -.83888266E+03  d E =-.117244E-36
    E0 / atoms = -838.88266 / 40 = -20.97207 eV
polymorph S25, state S25, 40 atoms: 1 F= -.83885303E+03 E0= -.83885303E+03  d E =-.106552E-15
    E0 / atoms = -838.85303 / 40 = -20.97133 eV
polymorph S18, state S18, 40 atoms: 1 F= -.83882566E+03 E0= -.83882566E+03  d E =-.201619E-37
    E0 / atoms = -838.82566 / 40 = -20.97064 eV
polymorph S22, state S22, 40 atoms: 1 F= -.83881809E+03 E0= -.83881809E+03  d E =-.433082E-27
    E0 / atoms = -838.81809 / 40 = -20.97045 eV
polymorph S72, state S72, 20 atoms: 1 F= -.41939393E+03 E0= -.41939393E+03  d E =-.127269-108
    E0 / atoms = -419.39393 / 20 = -20.96970 eV
polymorph S80, state S80, 60 atoms: 1 F= -.12579696E+04 E0= -.12579696E+04  d E =-.227491E-42
    E0 / atoms = -1257.96960 / 60 = -20.96616 eV
polymorph S311, state S311, 20 atoms: 1 F= -.41927958E+03 E0= -.41927958E+03  d E =-.181081E-18
    E0 / atoms = -419.27958 / 20 = -20.96398 eV
polymorph S127, state S127, 20 atoms: 1 F= -.41923646E+03 E0= -.41923646E+03  d E =-.743460E-33
    E0 / atoms = -419.23646 / 20 = -20.96182 eV
polymorph S197, state S197, 20 atoms: 1 F= -.41920279E+03 E0= -.41920279E+03  d E =-.101420E-23
    E0 / atoms = -419.20279 / 20 = -20.96014 eV
polymorph S241, state S241, 40 atoms: 1 F= -.83835628E+03 E0= -.83835628E+03  d E =-.313269E-20
    E0 / atoms = -838.35628 / 40 = -20.95891 eV
polymorph S245, state S245, 20 atoms: 1 F= -.41910803E+03 E0= -.41910803E+03  d E =-.578872E-18
    E0 / atoms = -419.10803 / 20 = -20.95540 eV
polymorph F1, state F1-SQS, 40 atoms: 1 F= -.83636199E+03 E0= -.83636199E+03  d E =-.356774E-22
    E0 / atoms = -836.36199 / 40 = -20.90905 eV
The same for the competing phases that are in no reaction up to 1200 K:
OPb (a lone molecule), 2 atoms: 1 F= -.60481561E+02 E0= -.60481561E+02  d E =-.413526-135
    E0 / atoms = -60.48156 / 2 = -30.24078 eV

VASP's OSZICAR for state F3-1:
       N       E                     dE             d eps       ncg     rms          rms(c)
DAV:   1    -0.839069734202E+03   -0.83907E+03   -0.61802E+00  8184   0.167E+01    0.309E+00
DAV:   2    -0.838971304061E+03    0.98430E-01   -0.72887E-01  8552   0.747E+00    0.460E+00
DAV:   3    -0.838977446750E+03   -0.61427E-02   -0.90652E-02  9432   0.171E+00    0.430E+00
DAV:   4    -0.838991858787E+03   -0.14412E-01   -0.54406E-02  9384   0.222E+00    0.238E+00
DAV:   5    -0.838976045194E+03    0.15814E-01   -0.40222E-02  9536   0.140E+00    0.116E+00
DAV:   6    -0.838972426649E+03    0.36185E-02   -0.13239E-02  9048   0.815E-01    0.872E-01
DAV:   7    -0.838972134241E+03    0.29241E-03   -0.15094E-03  8976   0.180E-01    0.795E-01
DAV:   8    -0.838971843648E+03    0.29059E-03   -0.46647E-04  7928   0.167E-01    0.689E-01
DAV:   9    -0.838970120157E+03    0.17235E-02   -0.23972E-03  9616   0.424E-01    0.260E-01
DAV:  10    -0.838969728997E+03    0.39116E-03   -0.13235E-03  9072   0.199E-01    0.169E-01
DAV:  11    -0.838969727077E+03    0.19200E-05   -0.57341E-05  6120   0.527E-02
   1 F= -.83896973E+03 E0= -.83896973E+03  d E =-.581757E-69

VASP's OUTCAR for state F3-1, positions and forces, with the atoms in the order H H H H H H H H O O O O O O O O O O O O O O O O K K K K Au Au Au Au Pb Pb Pb Pb Pb Pb Pb Pb:
 POSITION                                       TOTAL-FORCE (eV/Angst)
 -----------------------------------------------------------------------------------
     -1.49215     -1.58958     -3.57595        -0.004836     -0.001260     -0.012120
     -4.01520     -1.68777     -7.90875         0.001854      0.010459      0.006383
     -6.65527     -3.98282    -11.67489         0.004836     -0.001260      0.012120
     -4.13221     -4.08101     -7.34209        -0.001854      0.010459     -0.006383
     -6.27735     -1.63536    -11.46073        -0.012178      0.009865     -0.015955
     -0.00664     -2.24531     -2.05374        -0.005722      0.000092     -0.001469
     -1.87007     -4.02859     -3.79011         0.012178      0.009865      0.015955
     -8.14078     -4.63854    -13.19710         0.005722      0.000092      0.001469
     -7.50272     -4.72190     -7.50956         0.037763      0.008064     -0.003245
     -6.62900     -2.32137     -6.05766        -0.012796      0.001822     -0.010443
     -0.64469     -2.32866     -7.74128        -0.037763      0.008064      0.003245
     -1.51841     -4.71461     -9.19318         0.012796      0.001822      0.010443
     -3.76502     -2.56279     -8.27629        -0.003081     -0.004104     -0.005891
     -2.32325     -0.11412     -3.80501        -0.014835     -0.011862     -0.013235
     -4.38240     -0.16955     -6.97455         0.003081     -0.004104      0.005891
     -5.82417     -2.50735    -11.44583         0.014835     -0.011862      0.013235
     -2.84195     -4.53585    -14.94604         0.032893     -0.007107     -0.004180
     -2.27886     -2.14058    -13.35346        -0.009159     -0.001897     -0.002349
     -5.30547     -2.14261     -0.30480        -0.032893     -0.007107      0.004180
     -5.86856     -4.53382     -1.89738         0.009159     -0.001897      0.002349
     -8.18246     -2.18210     -1.32148         0.008039     -0.001697      0.003428
     -7.08204     -0.08842    -11.70475        -0.005948      0.001157     -0.012691
      0.03504     -4.57534    -13.92936        -0.008039     -0.001697     -0.003428
     -1.06537     -2.48165     -3.54609         0.005948      0.001157      0.012691
     -3.23822     -2.18001     -5.48742        -0.000119     -0.001577     -0.001369
     -4.90919     -4.57325     -9.76342         0.000119     -0.001577      0.001369
     -7.50222     -2.19024    -13.87053         0.002692     -0.001467      0.004455
     -0.64520     -4.58347     -1.38031        -0.002692     -0.001467     -0.004455
     -8.27417     -2.37566     -4.85647        -0.014084     -0.002557      0.025463
      0.12675     -4.76889    -10.39437         0.014084     -0.002557     -0.025463
     -4.07749     -2.27091    -12.41631        -0.026978     -0.005330      0.008296
     -4.06993     -4.66414     -2.83453         0.026978     -0.005330     -0.008296
     -1.93275     -2.34542     -9.59601        -0.010538      0.002041     -0.009670
     -7.24271     -2.26342     -8.23921         0.006513     -0.006639     -0.010826
     -6.21467     -4.73866     -5.65483         0.010538      0.002041      0.009670
     -0.90471     -4.65665     -7.01163        -0.006513     -0.006639      0.010826
     -6.20648     -2.21072     -2.39938        -0.007009      0.004613     -0.005228
     -3.10272     -2.22049     -0.36991         0.001866      0.007385     -0.007265
     -1.94094     -4.60395    -12.85146         0.007009      0.004613      0.005228
     -5.04470     -4.61373    -14.88092        -0.001866      0.007385      0.007265
 -----------------------------------------------------------------------------------
    total drift:                                0.000002      0.007784     -0.000004
